# Phonons of Cs2O in DFT: CsNa5O3

Calculated with VASP (r²SCAN+rVV10) and phonopy.

## The displacements

| Run | Atom | Displacement (Å) | Energy above the undisplaced cell (meV) | Restoring force over displacement (eV/Å²) | Electronic steps |
| --- | --- | --- | --- | --- | --- |
| 1 | O 1 | −0.0038 0.0156 0.0120 | 0.59 | 2.618 | 13 |
| 2 | Cs 14 | −0.0038 0.0156 0.0120 | 0.63 | 2.735 | 11 |
| 3 | Cs 14 | 0.0038 −0.0156 −0.0120 | 0.61 | 2.801 | 11 |
| 4 | O 1 | 0.0038 −0.0156 −0.0120 | 0.59 | 2.618 | 11 |

## The run that the report quotes

```
DAV:   5    -0.803959278064E+03   -0.29927E-02   -0.39312E-02  4384   0.410E-01    0.157E+00
DAV:   6    -0.803957650462E+03    0.16276E-02   -0.76667E-03  4280   0.235E-01    0.446E-01
DAV:   7    -0.803957702435E+03   -0.51973E-04   -0.61006E-04  4216   0.637E-02    0.285E-01
DAV:   8    -0.803957718261E+03   -0.15827E-04   -0.30777E-05  4688   0.217E-02    0.203E-01
DAV:   9    -0.803957711876E+03    0.63851E-05   -0.28235E-05  4024   0.162E-02    0.101E-01
DAV:  10    -0.803957707584E+03    0.42920E-05   -0.26333E-05  3736   0.122E-02    0.299E-02
DAV:  11    -0.803957706892E+03    0.69237E-06   -0.13620E-06  2216   0.648E-03
   1 F= -.80395771E+03 E0= -.80395771E+03  d E =-.820197E-12
```

```
  FREE ENERGIE OF THE ION-ELECTRON SYSTEM (eV)
  ---------------------------------------------------
  free  energy   TOTEN  =      -803.95770689 eV

  energy  without entropy=     -803.95770689  energy(sigma->0) =     -803.95770689
 POSITION                                       TOTAL-FORCE (eV/Angst)
 -----------------------------------------------------------------------------------
      0.00000      0.00000      0.00000         0.001023     -0.000993     -0.004595
      2.07347      5.98559     -6.44928        -0.001149     -0.000569     -0.001158
     -2.07347      5.98559     -6.44928         0.000166     -0.000441      0.002089
     -6.22041      5.98559     -6.44928        -0.000231      0.002192     -0.000144
     -2.07347     13.16829     -6.44928         0.011404     -0.010323     -0.013282
      2.07347     10.77406     -0.00000        -0.007040     -0.009640     -0.011336
     -2.07347     10.77406      0.00000        -0.000256     -0.001455     -0.000642
     -6.22041     10.77406     -0.00000         0.000532     -0.002341     -0.001058
     -0.00000      9.57694     -6.44928        -0.000388      0.002148      0.001836
     -4.14694      9.57694     -6.44928        -0.000617      0.005141      0.001141
      0.00000      7.18271     -0.00000         0.000808      0.001103      0.000775
     -4.14694      7.18271     -0.00000        -0.000532     -0.000035     -0.000109
     -2.07347      3.59135     -0.00000        -0.000272      0.002249     -0.000591
     -4.14309     14.34986     -4.95062        -0.008887      0.035219      0.043441
     -0.00000     11.97118      1.51063         0.001328      0.001555     -0.000479
     -2.07347      3.59135     -4.93865        -0.000191      0.000268     -0.001686
     -6.22041      3.59135     -4.93865        -0.003635     -0.003755     -0.000531
     -2.07347     10.77406     -4.93865         0.003316     -0.005596     -0.000948
     -6.22041     10.77406     -4.93865        -0.002947     -0.003450     -0.000791
     -2.07347      8.37982      1.51063        -0.000131      0.000151     -0.001565
     -6.22041      8.37982      1.51063         0.001766      0.001759     -0.000557
     -0.00000      7.18271     -4.93865         0.000224     -0.000422     -0.001877
     -4.14694      7.18271     -4.93865         0.000055     -0.000903     -0.001899
     -0.00000      4.78847      1.51063        -0.000001     -0.000708     -0.002079
      2.07347     10.77406     -4.93865         0.000519     -0.000428     -0.001867
      4.14694      7.18271     -4.93865         0.003924     -0.005560     -0.000641
     -2.07347      8.37982     -7.95992         0.000254     -0.003902     -0.004092
      2.07347      5.98559     -1.51063        -0.000053     -0.001098      0.001009
     -2.07347      5.98559     -1.51063         0.000099     -0.000417      0.001390
     -6.22040      5.98559     -1.51063         0.001553     -0.000932      0.000733
     -2.07347     13.16829     -1.51063        -0.000969      0.001265      0.000842
     -4.14694      4.78847     -7.95992         0.001098      0.001520     -0.000152
      0.00000      2.39423     -1.51063        -0.000055     -0.001054      0.002031
      2.07347      8.37982     -7.95992         0.000136     -0.000332      0.001604
      0.00000      9.57694     -1.51063        -0.001056     -0.000234      0.001260
     -4.14694      9.57694     -1.51063         0.000119      0.000241      0.001635
     -8.29387      9.57694     -1.51063         0.001691      0.006144     -0.000313
      2.07347     13.16829     -1.51063        -0.000606      0.004088      0.002810
     -4.14694     11.97118     -7.95992        -0.000999     -0.010457     -0.010205
 -----------------------------------------------------------------------------------
    total drift:                               -0.000003     -0.000080     -0.000067
```

## Frequencies at the wave vectors that the supercell holds, in THz

(0.231, 0.077, 0.154): 0.73 1.09 1.51 1.70 2.33 3.00 4.96 6.36 8.62

(0.462, 0.154, 0.308): 1.26 1.61 1.80 2.11 2.54 2.78 4.45 5.64 8.07

Further known sources of error: the electrons' incomplete convergence; the phonons' missing dipole–dipole term.
